# Thermal conductivity of the lattice: Ba2AuF7, polymorph S7

The nominal charges in Ba2AuF7 are Ba +2, Au +3 and F -1.

Thermal conductivity of the lattice of polymorph S7, from three-phonon and isotope scattering in the learned potential (phono3py, relaxation times, with the terms between branches)
| T (K) | Mean over directions (W/(m K)) | Share from coherence between branches |
| --- | --- | --- |
| 100 | 1.44 | 15% |
| 200 | 0.940 | 36% |
| 300 | 0.802 | 49% |
| 600 | 0.659 | 67% |
| 900 | 0.607 | 76% |

At 300 K, in W/(m K)
| Mean | Error bar | Along a | Along b | Along c | Mean with 30 nm grains |
| --- | --- | --- | --- | --- | --- |
| 0.80 | ±0.04 | 0.838 | 0.868 | 0.724 | 0.717 |

Sources of the error bar of S7, added in quadrature
| Source | Arithmetic | Change (W/(m K)) |
| --- | --- | --- |
| Mesh, carried on to an endless one | (0.802 − 0.796)/(∛(100/48) − 1) | 0.022 |
| Range of the constants | 0.830 − 0.796 | 0.034 |

Diffusivity κ/C and effusivity √(κC) of S7, from the mean conductivity and the harmonic heat capacity
| T (K) | κ (W/(m K)) | C (MJ/(m³ K)) | Diffusivity (mm²/s) | Effusivity (W √s/(m² K)) |
| --- | --- | --- | --- | --- |
| 100 | 1.44 | 1.34 | 1.07 | 1390 |
| 300 | 0.802 | 2.21 | 0.362 | 1330 |
| 600 | 0.659 | 2.43 | 0.271 | 1270 |

The modes of S7 at 300 K, with medians weighted by the heat carried as particles
| Median frequency (THz) | Speed (km/s) | Lifetime (ps) | Mean free path (nm) |
| --- | --- | --- | --- |
| 0.9 | 1.73 | 3.5 | 6.6 |

Anharmonicity of S7
| T (K) | Width ÷ frequency, capped at 100%, mean by heat capacity | Heat capacity in overdamped modes | Anharmonic share of the rms force |
| --- | --- | --- | --- |
| 100 | 1.9% | 0.0% | 18% |
| 300 | 5.3% | 0.0% | 29% |
| 600 | 10.2% | 0.0% | 42% |

Limits and warnings
The bar is the mean's alone, and covers the mesh and the range of the third-order constants, but those constants weren't tested against DFT for S7. It doesn't cover the harmonic supercell's size, four-phonon scattering, the shift of frequencies with temperature or defects, which may matter more.
With the force constants interpolated between the supercell's own wave vectors, S7 has imaginary modes down to 0.81i THz, which are left out of any sum that meets them. At q = (0, 0, 1/2) in the conventional cell's reciprocal axes, interpolation gives 0.81i THz, and a supercell that holds that wave vector gives 0.73 THz. So that mode is an artefact of the interpolation. False softness tends to overstate the atoms' thermal motion, and makes other values that hang on the lowest modes less sure.
In S7 42% of the rms force at 600 K isn't harmonic, so its values at that temperature and above are rough.
No separate long-range electric term is added to the phonons, so the splitting of longitudinal from transverse optical modes is missing at Γ and rough near it.
The values are for a perfect crystal, and assume that the phase survives at each temperature.

Wall time and hardware
The test of anharmonicity, the third-order constants and phono3py's three runs, in the learned potential, for S7 (40 atoms in the cell): 828 s on one H100 and 20 CPU cores, both shared with up to five other calculations.




